# Powder patterns and thermal motion: FrMnCl3, polymorph S33

DFT here is VASP in r²SCAN+rVV10.

The nominal charges in FrMnCl3 are Fr +1, Mn +2 and Cl -1.

Conventional cell of polymorph S33 at 300 K, from DFT's static cell and PET-MAD's expansion by zero-point and thermal motion together
| Space group | a (Å) | b | c | α (°) | β | γ |
| --- | --- | --- | --- | --- | --- | --- |
| C2/m | 13.163 | 7.823 | 6.533 | 90.2 | 106.0 | 90.1 |

Its highest X-ray peaks from 2θ = 3.1° to 70°, simulated for a wavelength of 1.5406 Å and lines 0.12° wide, each given by the reflection that adds the most at its top
| h k l | d (Å) | 2θ (°) | Peak's height (highest = 100) |
| --- | --- | --- | --- |
| 2 0 −1 | 5.235 | 16.92 | 34 |
| 1 −1 1 | 4.278 | 20.75 | 61 |
| 0 2 0 | 3.911 | 22.72 | 42 |
| 3 −1 0 | 3.717 | 23.92 | 35 |
| 4 0 0 | 3.164 | 28.18 | 49 |
| 2 2 −1 | 3.134 | 28.45 | 100 |

Mean square displacements in S33 at 300 K, in PET-MAD (Å²)
| Cl | Mn | Fr |
| --- | --- | --- |
| 0.0291 | 0.0222 | 0.0229 |

Limits and warnings
Texture, absorption, anomalous scattering and diffuse scattering are left out.
The peaks' angles have no error bar, since PET-MAD's relaxed structure is too far from DFT's for their lines to be compared.
For these phonons DFT's structure of S33 was relaxed afresh in PET-MAD, which changed it by −7.3% in volume and up to 0.59 Å in an atom's place. Only the thermal motion and expansion come from the result, which can differ from the search's structure too.
As relaxed in the potential, S33 has only the symmetry P1 within the tolerance used, so tensors' entries that DFT's C2/m forbids, and small differences between its equal sites, shouldn't be trusted. This potential isn't exactly invariant under rotation, so that need not be a real distortion.
In S33 50% of the rms force at 300 K isn't harmonic, so its values at that temperature and above are rough.
For Fr in S33 46% of the rms force isn't harmonic at 100 K, so that element's motion is rough from there.
No separate long-range electric term is added to the phonons, so the splitting of longitudinal from transverse optical modes is missing at Γ and rough near it.
Fluorescence from Mn would raise the background at this wavelength (copper Kα₁).
No neutron scattering length is tabulated for Fr in pymatgen, so there is no neutron pattern.

Potential
The potential here is PET-MAD (pet-mad-s v1.6.0), an open one that learned r²SCAN and covers these elements. It has no spin–orbit coupling, and no bar covers that. Fr is given a mass of 223.02, and the heat and damage of radioactive decay are left out.




Further known sources of error: a numerical error that none of the above covers.